# A search for the first reaction for F1-1: Na4SrTe2F2

Its self-consistent runs, the preliminary ones and those for corrections included. Energies and band edges depend on the cutoff and k-points, and different programs and functionals share no zero
| Program | Functional | Cutoff (eV) | Cell | Å³/atom | k-points | Energy (eV) | Pressure (GPa) | Largest force (eV/Å) |
| --- | --- | --- | --- | --- | --- | --- | --- | --- |
| VASP | r2scan+rvv10 (spin) | 500 | Sr1F2 | 16.284 | 10 | −38.01568 |  | 0.0000 |
| VASP | r2scan+rvv10 | 600 | Sr1F2 | 15.960 | 8 | −38.01176 | 0.040 | 0.0000 |
| VASP | r2scan+rvv10 | 600 | Sr1F2 | 15.960 | 22 | −38.01267 | 0.046 | 0.0000 |
| VASP | r2scan+rvv10 (spin) | 500 | Sr1Te1 | 37.792 | 8 | −48.85987 |  | 0.0000 |
| VASP | r2scan+rvv10 | 600 | Sr1Te1 | 37.225 | 8 | −48.86227 | −0.003 | 0.0000 |
| VASP | r2scan+rvv10 | 600 | Sr1Te1 | 37.225 | 20 | −48.87360 | −0.071 | 0.0000 |
| VASP | r2scan+rvv10 (spin) | 500 | Na3Te1F1 | 20.095 | 8 | −47.29690 |  | 0.0000 |
| VASP | r2scan+rvv10 | 600 | Na3Te1F1 | 19.891 | 6 | −47.28407 | −0.008 | 0.0000 |
| VASP | r2scan+rvv10 | 600 | Na3Te1F1 | 19.891 | 19 | −47.29899 | 0.017 | 0.0000 |
| VASP | r2scan+rvv10 (spin) | 500 | Sr1Pt5 | 18.635 | 12 | −278.29051 |  | 0.0000 |
| VASP | r2scan+rvv10 | 600 | Sr1Pt5 | 18.493 | 12 | −278.32475 | 0.043 | 0.0000 |
| VASP | r2scan+rvv10 (spin) | 500 | Sr1Pt5 | 18.493 | 35 | −278.22454 |  | 0.0000 |
| VASP | r2scan+rvv10 | 500 | Sr1Pt5 | 18.493 | 35 | −278.22456 |  | 0.0000 |
| VASP | r2scan+rvv10 | 600 | Sr1Pt5 | 18.493 | 50 | −278.29485 | 0.161 | 0.0000 |
| VASP | r2scan+rvv10 | 600 | Sr1Pt5 | 18.476 | 50 | −278.29839 | 0.083 | 0.0000 |
| VASP | r2scan+rvv10 (spin) | 500 | Te2Pt2 | 23.689 | 10 | −154.04690 |  | 0.1329 |
| VASP | r2scan+rvv10 | 600 | Te2Pt2 | 22.934 | 16 | −154.06571 | 0.199 | 0.0263 |
| VASP | r2scan+rvv10 (spin) | 500 | Te2Pt2 | 22.934 | 35 | −154.08965 |  | 0.1455 |
| VASP | r2scan+rvv10 | 500 | Te2Pt2 | 22.934 | 35 | −154.08965 |  | 0.1512 |
| VASP | r2scan+rvv10 | 600 | Te2Pt2 | 22.934 | 132 | −154.08554 | 0.050 | 0.1252 |
| VASP | r2scan+rvv10 (spin) | 500 | Na1F1 | 12.387 | 16 | −12.08489 |  | 0.0000 |
| VASP | r2scan+rvv10 | 600 | Na1F1 | 11.807 | 10 | −12.09076 | −0.020 | 0.0000 |
| VASP | r2scan+rvv10 | 600 | Na1F1 | 11.807 | 35 | −12.09080 | 0.127 | 0.0000 |
| VASP | r2scan+rvv10 (spin) | 500 | Na2Te1 | 31.950 | 8 | −35.13751 |  | 0.0000 |
| VASP | r2scan+rvv10 | 600 | Na2Te1 | 31.648 | 4 | −35.10225 | −0.007 | 0.0000 |
| VASP | r2scan+rvv10 | 600 | Na2Te1 | 31.648 | 16 | −35.14547 | −0.074 | 0.0000 |
